# Vibrations at the zone centre, in DFT: Fr5Hg, polymorph S142

Fr5Hg is treated as an alloy, with no charges.

Settings, polymorph S142 of Fr5Hg
Our DFT code, 500 eV, 0 K, no spin or spin–orbit coupling; structure and forces: r²SCAN+rVV10
occupations: Gaussian smearing of 0.1 eV; no gap in r²SCAN+rVV10 on the 8×8×1 k-mesh
error bars cover: k-mesh, cutoff, step and force noise; never the functional's error or temperature
not calculated: wave vectors other than Γ, anharmonicity
warning: In the relaxation for the vibrations an atom moved by 1.08 Å, so this structure differs from the one that VASP relaxed.

Optical modes at Γ, polymorph S142 of Fr5Hg: P1, 12 atoms, 92.95 Å³/atom
modes: 33; imaginary: 0; noise floor of the force constants, for the lowest mode: 1 cm⁻¹
total energy at rest: -14571.4703 eV/atom, comparable only within one build of our DFT code
Raman active: 33A; infrared active: 33A; silent: none
mode  cm⁻¹        symmetry  kinetic energy; motion
1     2.4 ± 0.2   A         Fr 81%, Hg 19%
2     2.5         A         Fr 80%, Hg 20%
32    64.7        A         Hg 100%
33    65.0 ± 0.3  A         Hg 100%

Wall time and hardware
Our DFT code, r²SCAN+rVV10, a relaxation of the cell and the atoms: 12 atoms (P1 at rest), 8×8×1 k-points, 500 eV, 108 s on one NVIDIA H100 GPU
Our DFT code, r²SCAN+rVV10, the forces and stress at rest: 12 atoms (P1 at rest), 8×8×1 k-points, 500 eV, 31 s on one NVIDIA H100 GPU
Our DFT code, r²SCAN+rVV10, the forces of a displaced cell: 12 atoms (P1 at rest), 8×8×1 k-points, 500 eV, 29 s (median of 72 runs) on one NVIDIA H100 GPU
Our DFT code, r²SCAN+rVV10, the forces of a frozen mode: 12 atoms (P1 at rest), 8×8×1 k-points, 500 eV, 30 s (median of 4 runs) on one NVIDIA H100 GPU
Our DFT code, r²SCAN+rVV10, the forces of a frozen mode: 12 atoms (P1 at rest), 11×11×2 k-points, 500 eV, 65 s (median of 4 runs) on one NVIDIA H100 GPU
Our DFT code, r²SCAN+rVV10, the forces of a frozen mode: 12 atoms (P1 at rest), 8×8×1 k-points, 650 eV, 45 s (median of 4 runs) on one NVIDIA H100 GPU
